# The linear electro-optic effect: LiPa2Cr6CuO24, polymorph S134

The nominal charges in LiPa2Cr6CuO24 are Li +1, Pa +5, Cr +6, Cu +1 and O -2.

The modes are from r²SCAN+rVV10, and the response to a field from r²SCAN, in our DFT code.

A field changes the inverse of ε∞ by r times the field, which is the linear electro-optic effect. In a field too fast for the crystal to change its shape, r has two parts. The electrons' is −4d/n⁴ along a principal axis, from the second-harmonic tensor d that was calculated with the piezoelectricity. In pm/V, with the light's pairs xx, yy, zz, yz, xz and xy as rows and the field along x, y and z as columns, it is:

```
-1.852  -3.322  -0.727
 0.742   7.696   1.757
 0.226  -3.118   2.072
 0.705   1.338  -3.745
-0.557   0.769   0.226
-3.251   0.910   0.906
```

The ions' part comes from modes that both carry a dipole p and have a Raman tensor R. A field E moves the mode by p·E/ω², which changes ε∞ by 4πR/V times that. The dipoles and tensors are those calculated for the infrared and Raman spectra. Each mode gives the following to r₂₂, the largest entry of the whole, and to its own largest entry, in pm/V:

| cm⁻¹ | Symmetry | Size of p (e/√amu) | Size of R (Å²/√amu) | To r₂₂ | Its largest |
| --- | --- | --- | --- | --- | --- |
| 50.2 | A | 0.1527 | 1.067 | 0.0137 | 0.5365 |
| 57.3 | A | 0.0179 | 1.997 | 0.0100 | 0.0905 |
| 67.0 | A | 0.1032 | 1.629 | -0.3359 | 0.3787 |
| 70.0 | A | 0.1265 | 3.722 | -0.7874 | 0.8867 |
| 74.2 | A | 0.0843 | 2.441 | 0.0046 | 0.3286 |
| 76.7 | A | 0.0988 | 1.402 | 0.0143 | 0.3256 |
| 90.6 | A | 0.2499 | 5.876 | -0.0302 | 2.2539 |
| 91.8 | A | 0.1029 | 4.006 | 0.0465 | 0.7133 |
| 97.2 | A | 0.0716 | 1.288 | 0.0189 | 0.1032 |
| 103.5 | A | 0.3927 | 4.921 | 0.0857 | 1.8850 |
| 105.6 | A | 0.4425 | 2.730 | 0.6209 | 0.9872 |
| 109.5 | A | 0.9303 | 3.232 | -0.1747 | 3.5072 |
| 115.5 | A | 0.2977 | 2.257 | -0.1293 | 0.6460 |
| 118.7 | A | 0.2152 | 6.184 | -0.9750 | 1.0942 |
| 124.1 | A | 0.4570 | 6.797 | -0.5711 | 2.1325 |
| 125.3 | A | 0.6558 | 1.934 | 0.4027 | 0.6090 |
| 128.0 | A | 0.7076 | 2.343 | -0.1195 | 0.9464 |
| 130.8 | A | 0.2275 | 5.403 | 0.3213 | 1.0861 |
| 143.2 | A | 0.4590 | 2.302 | 0.3402 | 0.3748 |
| 146.2 | A | 0.1827 | 5.901 | 0.3509 | 0.4265 |
| 149.0 | A | 0.3142 | 1.313 | -0.1297 | 0.2543 |
| 156.8 | A | 0.6322 | 2.087 | -0.2277 | 0.3732 |
| 162.7 | A | 0.5773 | 3.472 | 0.1223 | 0.7879 |
| 167.4 | A | 0.5620 | 1.931 | -0.0100 | 0.5180 |
| 172.1 | A | 0.6575 | 1.590 | 0.0153 | 0.3846 |
| 177.8 | A | 0.5934 | 2.061 | -0.0145 | 0.4103 |
| 182.5 | A | 0.3680 | 2.320 | -0.0641 | 0.1961 |
| 185.8 | A | 0.4454 | 2.796 | -0.2520 | 0.2520 |
| 192.6 | A | 0.1224 | 3.487 | -0.0224 | 0.1187 |
| 195.9 | A | 0.1674 | 2.957 | -0.0483 | 0.1215 |
| 202.6 | A | 0.3733 | 4.936 | 0.5049 | 0.5049 |
| 211.5 | A | 0.2014 | 8.402 | 0.3505 | 0.4161 |
| 212.7 | A | 0.5159 | 3.527 | 0.4777 | 0.4777 |
| 215.7 | A | 0.2836 | 4.489 | -0.1275 | 0.2771 |
| 228.1 | A | 0.5187 | 2.598 | -0.2856 | 0.2856 |
| 233.9 | A | 0.3057 | 2.467 | 0.0535 | 0.1072 |
| 235.0 | A | 0.2417 | 3.518 | 0.0624 | 0.1372 |
| 242.8 | A | 0.3493 | 4.409 | 0.3381 | 0.3381 |
| 251.6 | A | 0.4529 | 2.891 | 0.1608 | 0.2627 |
| 258.6 | A | 0.1914 | 6.558 | 0.1496 | 0.1902 |
| 263.6 | A | 0.5781 | 4.973 | -0.0176 | 0.6571 |
| 277.3 | A | 0.4704 | 7.281 | -0.3583 | 0.4165 |
| 281.8 | A | 0.5914 | 5.392 | -0.2773 | 0.3995 |
| 314.1 | A | 0.4477 | 1.559 | -0.0045 | 0.0721 |
| 315.4 | A | 0.3137 | 4.304 | 0.0195 | 0.1218 |
| 322.1 | A | 0.3065 | 7.101 | -0.0385 | 0.2296 |
| 327.5 | A | 0.1297 | 2.157 | 0.0193 | 0.0237 |
| 328.0 | A | 0.1471 | 4.293 | -0.0066 | 0.0477 |
| 336.0 | A | 0.2065 | 5.270 | 0.0616 | 0.0862 |
| 341.9 | A | 0.2706 | 7.392 | -0.0467 | 0.2004 |
| 347.7 | A | 0.6231 | 3.346 | -0.0062 | 0.1618 |
| 348.7 | A | 0.1595 | 8.371 | -0.0464 | 0.0976 |
| 349.7 | A | 0.2851 | 3.465 | 0.0238 | 0.0679 |
| 353.2 | A | 0.2748 | 3.671 | 0.0085 | 0.0737 |
| 356.2 | A | 0.2864 | 5.257 | 0.0981 | 0.1110 |
| 359.7 | A | 0.2669 | 5.381 | 0.0450 | 0.0869 |
| 361.5 | A | 0.2481 | 4.537 | -0.0314 | 0.0825 |
| 369.3 | A | 0.4492 | 4.089 | 0.0160 | 0.1114 |
| 370.3 | A | 0.1244 | 4.689 | -0.0092 | 0.0287 |
| 379.0 | A | 0.3486 | 4.341 | -0.0004 | 0.1114 |
| 380.3 | A | 0.3071 | 5.529 | -0.0023 | 0.0960 |
| 385.3 | A | 0.1546 | 4.838 | -0.0049 | 0.0626 |
| 387.3 | A | 0.2580 | 4.606 | -0.0133 | 0.0875 |
| 389.3 | A | 0.3538 | 6.446 | 0.0058 | 0.1882 |
| 392.9 | A | 0.1429 | 3.040 | -0.0356 | 0.0356 |
| 398.4 | A | 0.5011 | 3.507 | -0.0944 | 0.0944 |
| 401.9 | A | 0.3135 | 2.356 | -0.0267 | 0.0428 |
| 402.6 | A | 0.4847 | 4.339 | -0.0221 | 0.1503 |
| 408.8 | A | 0.2047 | 4.704 | -0.0408 | 0.0485 |
| 412.4 | A | 0.1437 | 6.734 | 0.0072 | 0.0546 |
| 414.9 | A | 0.3705 | 4.958 | -0.0491 | 0.1046 |
| 415.7 | A | 0.4268 | 9.222 | 0.0356 | 0.2689 |
| 423.7 | A | 0.4540 | 15.701 | 0.3390 | 0.4670 |
| 435.4 | A | 0.1412 | 12.212 | 0.0033 | 0.1206 |
| 466.3 | A | 0.6839 | 5.456 | 0.2986 | 0.2986 |
| 723.0 | A | 1.4230 | 11.189 | 0.1231 | 0.4784 |
| 730.9 | A | 1.4731 | 12.581 | 0.0351 | 0.2787 |
| 752.0 | A | 0.7231 | 17.268 | 0.0022 | 0.2110 |
| 753.2 | A | 1.7396 | 7.339 | 0.0318 | 0.1747 |
| 771.9 | A | 1.9027 | 14.863 | 0.1283 | 0.5794 |
| 795.6 | A | 1.3712 | 22.044 | 0.5523 | 0.5523 |
| 810.1 | A | 2.1018 | 19.597 | 0.2463 | 0.4328 |
| 814.7 | A | 2.3660 | 19.737 | 1.1053 | 1.1053 |
| 829.4 | A | 1.9232 | 4.246 | 0.0005 | 0.1152 |
| 838.0 | A | 0.8372 | 14.608 | 0.0330 | 0.3049 |
| 854.3 | A | 1.5919 | 24.942 | -0.0178 | 0.7148 |
| 883.9 | A | 1.2323 | 20.402 | -0.1423 | 0.3473 |
| 889.0 | A | 0.7593 | 27.241 | -0.3432 | 0.3432 |
| 908.3 | A | 0.2857 | 19.339 | -0.0029 | 0.1158 |
| 918.3 | A | 0.2112 | 24.172 | 0.0094 | 0.0777 |
| 927.7 | A | 0.8754 | 17.923 | -0.0447 | 0.3508 |
| 940.7 | A | 0.4790 | 47.425 | 0.1573 | 0.2926 |
| 954.8 | A | 0.6357 | 21.074 | 0.0113 | 0.2652 |
| 966.3 | A | 0.4727 | 18.487 | 0.0083 | 0.0911 |
| 978.5 | A | 0.5820 | 20.610 | 0.0230 | 0.1367 |
| 997.8 | A | 0.6590 | 19.220 | 0.0038 | 0.1872 |
| 1011.8 | A | 0.3453 | 10.639 | 0.0236 | 0.0468 |
| 1018.3 | A | 1.2111 | 11.516 | 0.0050 | 0.1618 |
| 1039.3 | A | 0.5726 | 32.744 | -0.2056 | 0.2056 |

Together with the electrons' part, the tensor at zero strain is:

```
-4.823  -1.170  -1.400
 1.947   9.448   2.713
 2.344  -2.926   2.470
 1.666   3.044  -3.317
-3.841   1.116  -0.501
-1.889   0.473   1.931
```

So r₂₂ is 7.696 from the electrons plus 1.752 from the ions, or 9.448 pm/V. The bound on d gives an error of 0.134, an error of 2.14 Å² in each atom's Raman slopes 0.603, the tests of the frequencies 0.004 and the error of ε∞ 0.157, which is 0.637 in quadrature. A slow field also strains the crystal, which adds a part that isn't included. The light's frequency is taken as zero.

The error bars are numerical, and rounded up. They leave out the functional's own error, which is usually the larger, and all effects of temperature.
